# Self-consistent phonons for S29: RbCu2BO3

Its self-consistent runs, the preliminary ones and those for corrections included. Energies and band edges depend on the cutoff and k-points, and different programs and functionals share no zero. A gap that is reported also takes in k-points off these meshes
| Program | Functional | Cutoff (eV) | Cell | Å³/atom | k-points | Energy (eV) | Band edges on its mesh (eV) | Pressure (GPa) | Largest force (eV/Å) |
| --- | --- | --- | --- | --- | --- | --- | --- | --- | --- |
| Our DFT code | r2scan+rvv10 | 500 | Rb4Cu8B4O12 | 14.555 | 13 | −73603.61227 | 7.4559 9.4091 | −0.054 | 0.0714 |
| Our DFT code | r2scan+rvv10 | 500 | Rb4Cu8B4O12 | 14.572 | 13 | −73603.61402 | 7.4376 9.4085 | −0.001 | 0.0002 |
| Our DFT code | r2scan+rvv10 | 500 | Rb4Cu8B4O12 | 14.572 | 38 | −73603.61412 | 7.4376 9.4085 | −0.001 | 0.0002 |
| Our DFT code | r2scan+rvv10 | 500 | Rb4Cu8B4O12 | 14.572 | 8 | −73603.61410 | 7.3572 9.5297 | −0.001 | 0.0002 |
| Our DFT code | r2scan+rvv10 | 500 | Rb8Cu16B8O24 | 14.892 | 4 | −147203.55159 | 7.1936 9.0001 | −1.756 | 3.9020 |
| Our DFT code | r2scan+rvv10 | 500 | Rb8Cu16B8O24 | 14.892 | 4 | −147203.92683 | 7.5675 8.9685 | 0.215 | 7.2490 |
| Our DFT code | r2scan+rvv10 | 500 | Rb8Cu16B8O24 | 14.892 | 4 | −147204.14357 | 7.3038 9.1072 | 1.290 | 5.4078 |
| Our DFT code | r2scan+rvv10 | 500 | Rb8Cu16B8O24 | 14.892 | 4 | −147204.13405 | 7.3319 9.2242 | 0.371 | 4.6199 |
| Our DFT code | r2scan+rvv10 | 500 | Rb8Cu16B8O24 | 14.892 | 4 | −147203.43661 | 7.1622 9.1023 | −0.243 | 5.3099 |
| Our DFT code | r2scan+rvv10 | 500 | Rb8Cu16B8O24 | 14.892 | 4 | −147203.72163 | 7.2527 9.0182 | 0.350 | 4.3901 |
| Our DFT code | r2scan+rvv10 | 500 | Rb8Cu16B8O24 | 14.892 | 4 | −147203.99439 | 7.2279 8.9981 | −0.535 | 5.0960 |
| Our DFT code | r2scan+rvv10 | 500 | Rb8Cu16B8O24 | 14.892 | 4 | −147204.62246 | 7.3050 8.9945 | −0.335 | 3.9680 |
| Our DFT code | r2scan+rvv10 | 500 | Rb8Cu16B8O24 | 14.892 | 4 | −147204.53168 | 7.0892 9.0806 | −0.686 | 3.7398 |
| Our DFT code | r2scan+rvv10 | 500 | Rb8Cu16B8O24 | 14.892 | 4 | −147203.50512 | 7.1681 9.0672 | −0.035 | 4.5269 |
| Our DFT code | r2scan+rvv10 | 500 | Rb8Cu16B8O24 | 14.892 | 4 | −147204.00585 | 7.1831 9.1223 | −0.527 | 3.6817 |
| Our DFT code | r2scan+rvv10 | 500 | Rb8Cu16B8O24 | 14.892 | 4 | −147203.66733 | 7.1444 9.0477 | −2.344 | 3.6889 |
| Our DFT code | r2scan+rvv10 | 500 | Rb8Cu16B8O24 | 14.892 | 4 | −147203.93771 | 7.2079 9.1185 | 0.244 | 5.0767 |
| Our DFT code | r2scan+rvv10 | 500 | Rb8Cu16B8O24 | 14.892 | 4 | −147203.62127 | 7.2359 9.2032 | 1.383 | 6.0444 |
